# A search for the first decomposition for F3-1: DyZnBi2Cl11

Its self-consistent runs, the preliminary ones and those for corrections included. Energies and band edges depend on the cutoff and k-points, and different programs and functionals share no zero
| Program | Functional | Cutoff (eV) | Cell | Å³/atom | k-points | Energy (eV) | Pressure (GPa) | Largest force (eV/Å) |
| --- | --- | --- | --- | --- | --- | --- | --- | --- |
| VASP | r2scan+rvv10 (spin) | 500 | Bi2Cl6 | 27.472 | 11 | −159.80792 |  | 0.0379 |
| VASP | r2scan+rvv10 | 600 | Bi2Cl6 | 25.736 | 8 | −159.85772 | 0.056 | 0.0153 |
| VASP | r2scan+rvv10 | 600 | Bi2Cl6 | 25.736 | 28 | −159.86135 | 0.116 | 0.0211 |
| VASP | r2scan+rvv10 (spin, 4f in the core) | 500 | Dy2Cl6 | 25.466 | 12 | −119.32557 |  | 0.3167 |
| VASP | r2scan+rvv10 (4f in the core) | 600 | Dy2Cl6 | 23.527 | 9 | −119.43263 | 0.001 | 0.0030 |
| VASP | r2scan+rvv10 (4f in the core) | 600 | Dy2Cl6 | 23.489 | 10 | −119.43555 | 0.009 | 0.0007 |
| VASP | r2scan+rvv10 (4f in the core) | 600 | Dy2Cl6 | 23.489 | 28 | −119.43554 | 0.112 | 0.0007 |
| VASP | r2scan+rvv10 (spin) | 500 | Zn2Cl4 | 25.103 | 9 | −48.35465 |  | 0.0383 |
| VASP | r2scan+rvv10 | 600 | Zn2Cl4 | 23.543 | 6 | −48.38712 | 0.016 | 0.0026 |
| VASP | r2scan+rvv10 | 600 | Zn2Cl4 | 23.543 | 24 | −48.38867 | 0.078 | 0.0032 |
| VASP | r2scan+rvv10 (spin) | 500 | Zn12Cl24 | 26.457 | 4 | −289.82861 |  | 0.0721 |
| VASP | r2scan+rvv10 | 600 | Zn12Cl24 | 23.931 | 3 | −290.22994 | 0.002 | 0.0191 |
| VASP | r2scan+rvv10 | 600 | Zn12Cl24 | 23.931 | 11 | −290.23429 | 0.051 | 0.0182 |
| VASP | r2scan+rvv10 (spin) | 500 | Bi2Cl6 | 25.222 | 12 | −159.81692 |  | 0.1250 |
| VASP | r2scan+rvv10 | 600 | Bi2Cl6 | 25.045 | 8 | −159.82542 | 0.106 | 0.0078 |
| VASP | r2scan+rvv10 | 600 | Bi2Cl6 | 25.045 | 28 | −159.83934 | 0.066 | 0.0141 |
| VASP | r2scan+rvv10 (spin) | 500 | Zn4Cl8 | 25.965 | 8 | −96.64983 |  | 0.0407 |
| VASP | r2scan+rvv10 | 600 | Zn4Cl8 | 24.206 | 8 | −96.72236 | 0.004 | 0.0068 |
| VASP | r2scan+rvv10 | 600 | Zn4Cl8 | 24.206 | 20 | −96.72749 | 0.032 | 0.0088 |
